# Thermal conductivity of the lattice: K12Mg4Zn3Sn5F36, polymorph F1

The nominal charges in K12Mg4Zn3Sn5F36 are K +1, Mg +2, Zn +2, Sn +2 and F -1.

Thermal conductivity of the lattice of polymorph F1, from three-phonon and isotope scattering in the learned potential (phono3py, relaxation times, with the terms between branches)
Polymorph F1 is an ensemble of orderings. The values are for ordering F1-7 (P1, 60 atoms), ordering F1-1 (P1, 60 atoms), ordering F1-2 (P1, 60 atoms) and ordering F1-10 (P1, 60 atoms), which stand for 52%, 19%, 14% and 7% of its weight at 300 K, each for itself and for any uncalculated orderings that are assigned to it. Its values are their averages with those weights, scaled to add up to one, at every temperature, and a spread is their weighted standard deviation. Each is a periodic ordering, so disorder within a crystal isn't included.
| T (K) | Mean over directions (W/(m K)) | Share from coherence between branches | Spread among orderings |
| --- | --- | --- | --- |
| 100 | 0.561 | 58% | 0.0029 |
| 200 | 0.683 | 79% | 0.0076 |
| 300 | 0.724 | 86% | 0.0075 |
| 600 | 0.727 | 92% | 0.0057 |
| 900 | 0.704 | 95% | 0.0045 |

At 300 K, in W/(m K)
| Mean | Error bar | Along a in ordering F1-7 | Along b in ordering F1-7 | Along c in ordering F1-7 | Mean with 30 nm grains |
| --- | --- | --- | --- | --- | --- |
| 0.72 | ±0.07 | 0.848 | 0.767 | 0.606 | 0.716 |

Sources of the error bar of ordering F1-7, added in quadrature
| Source | Arithmetic | Change (W/(m K)) |
| --- | --- | --- |
| Mesh, carried on to an endless one | (0.729 − 0.704)/(∛(60/24) − 1) | 0.070 |
| Range of the constants | 0.706 − 0.704 | 0.002 |

Diffusivity κ/C and effusivity √(κC) of ordering F1-7, from the mean conductivity and the harmonic heat capacity
| T (K) | κ (W/(m K)) | C (MJ/(m³ K)) | Diffusivity (mm²/s) | Effusivity (W √s/(m² K)) |
| --- | --- | --- | --- | --- |
| 100 | 0.564 | 1.37 | 0.411 | 880 |
| 300 | 0.729 | 2.37 | 0.307 | 1320 |
| 600 | 0.731 | 2.59 | 0.282 | 1380 |

The modes of ordering F1-7 at 300 K, with medians weighted by the heat carried as particles
| Median frequency (THz) | Speed (km/s) | Lifetime (ps) | Mean free path (nm) |
| --- | --- | --- | --- |
| 3.1 | 0.91 | 0.57 | 0.39 |

Anharmonicity of ordering F1-7
| T (K) | Width ÷ frequency, capped at 100%, mean by heat capacity | Heat capacity in overdamped modes | Anharmonic share of the rms force |
| --- | --- | --- | --- |
| 100 | 2.7% | 0.0% | 24% |
| 300 | 7.6% | 0.0% | 44% |
| 600 | 14.9% | 0.0% | 73% |

Limits and warnings
The bar is the mean's alone, and covers the mesh and the range of the third-order constants, but those constants weren't tested against DFT for ordering F1-7, ordering F1-1, ordering F1-2 or ordering F1-10. It doesn't cover the harmonic supercell's size, four-phonon scattering, the shift of frequencies with temperature or defects, which may matter more.
The error bar is the weighted mean of the orderings' own, which are 0.070 for ordering F1-7, 0.067 for ordering F1-1, 0.070 for ordering F1-2 and 0.073 for ordering F1-10.
In ordering F1-7 44% of the rms force at 300 K isn't harmonic, so its values at that temperature and above are rough.
In ordering F1-1 67% of the rms force at 600 K isn't harmonic, so its values at that temperature and above are rough.
For K in ordering F1-1 46% of the rms force isn't harmonic at 300 K, so that element's motion is rough from there.
In ordering F1-2 42% of the rms force at 300 K isn't harmonic, so its values at that temperature and above are rough.
In ordering F1-10 45% of the rms force at 300 K isn't harmonic, so its values at that temperature and above are rough.
No separate long-range electric term is added to the phonons, so the splitting of longitudinal from transverse optical modes is missing at Γ and rough near it.
The values are for a perfect crystal, and assume that the phase survives at each temperature.

Wall time and hardware
The test of anharmonicity, the third-order constants and phono3py's three runs, in the learned potential, for ordering F1-7 (60 atoms in the cell): 1,814 s on one H100 and 20 CPU cores, both shared with up to five other calculations.
The test of anharmonicity, the third-order constants and phono3py's three runs, in the learned potential, for ordering F1-1 (60 atoms in the cell): 1,911 s on one H100 and 20 CPU cores, both shared with up to five other calculations.
The test of anharmonicity, the third-order constants and phono3py's three runs, in the learned potential, for ordering F1-2 (60 atoms in the cell): 1,927 s on one H100 and 20 CPU cores, both shared with up to five other calculations.
The test of anharmonicity, the third-order constants and phono3py's three runs, in the learned potential, for ordering F1-10 (60 atoms in the cell): 2,009 s on one H100 and 20 CPU cores, both shared with up to five other calculations.


The mesh misses the longest sound waves, which its part of the bar doesn't cover. In other structures that left the conductivity
  too low as a rule, most of all when cold. The Lorentzian lines also overstate the terms between branches, by up to 4% of the
  mean at 300 K in a rough test with damped oscillators, and by more when hot.